# The study of a defect in HSE06 for F2-1: K3AgSe2O6

Its self-consistent runs, the preliminary ones and those for corrections included. Energies and band edges depend on the cutoff and k-points, and different programs and functionals share no zero. A gap that is reported also takes in k-points off these meshes
| Program | Functional | Cutoff (eV) | Cell | Å³/atom | k-points | Energy (eV) | Band edges on its mesh (eV) | Pressure (GPa) | Largest force (eV/Å) |
| --- | --- | --- | --- | --- | --- | --- | --- | --- | --- |
| Our DFT code | r2scan+rvv10 | 500 | K9Ag3Se6O18 | 17.364 | 10 | −79773.88256 | 5.3920 8.6098 | −0.215 | 0.1625 |
| Our DFT code | r2scan+rvv10 | 500 | K9Ag3Se6O18 | 17.355 | 10 | −79773.88545 | 5.4033 8.6214 | 0.008 | 0.0041 |
| Our DFT code | r2scan+rvv10 | 500 | K9Ag3Se6O18 | 17.355 | 38 | −79773.88545 | 5.4054 8.6458 | 0.008 | 0.0041 |
| Our DFT code | r2scan (the frozen core as stored) | 500 | K9Ag3Se6O18 | 17.355 | 10 | −79798.75089 | 5.4186 8.6745 | 0.919 | 0.0793 |
| Our DFT code | r2scan (the frozen core as stored) | 500 | K9Ag3Se6O18 | 17.355 | 38 | −79798.75088 | 5.4206 8.6984 | 0.919 | 0.0793 |
| Our DFT code | r2scan (the frozen core as stored) | 500 | K9Ag3Se6O18 | 17.355 | 38 | −79798.75088 | 5.4206 8.6984 |  |  |
| Our DFT code | hse06 (the frozen core as stored) | 500 | K9Ag3Se6O18 | 17.355 | 5 | −79660.75501 | 4.6496 9.1010 |  |  |
| Our DFT code | r2scan (the frozen core as stored) | 500 | K9Ag3Se6O18 | 17.355 | 18 | −79798.75091 | 5.4186 8.6745 | 0.919 | 0.0793 |
| VASP | r2scan | 420 | K9Ag3Se6O18 | 17.355 | 18 | −359.36718 |  | 0.615 | 0.2655 |
| VASP | r2scan+rvv10 | 420 | K9Ag3Se6O18 | 17.355 | 18 | −351.76283 |  | −0.241 | 0.3347 |
| Our DFT code | r2scan | 500 | K9Ag3Se6O18 | 17.355 | 10 | −79798.72387 | 5.4219 8.6776 | 0.948 | 0.0687 |
| Our DFT code | r2scan | 500 | K9Ag3Se6O18 | 17.355 | 38 | −79798.72387 | 5.4240 8.7015 | 0.948 | 0.0687 |
| Our DFT code | r2scan | 500 | K9Ag3Se6O18 | 17.355 | 10 | −79798.72387 | 5.4219 8.6776 |  |  |

Its other runs
| Program | Run | Functional | Cutoff or basis | Atoms | k-mesh | Charge | Energy (eV) | Levels round the gap (eV) |
| --- | --- | --- | --- | --- | --- | --- | --- | --- |
| VASP | supercell | pbesol | 300 eV | 108 | one point |  | −540.80590 | 0.168 0.315 3.117 3.259 |
| VASP | supercell | pbesol | 300 eV | 107 | one point | +2 | −534.54082 | 0.103 0.233 0.324 2.620 |
| VASP | supercell | pbesol | 300 eV | 107 | one point | +2 | −534.74271 | −0.074 0.087 0.603 2.777 |
| VASP | supercell | pbesol | 300 eV | 107 | one point | +2 | −534.98429 | −0.101 −0.053 0.392 2.498 |
| VASP | supercell | pbesol | 300 eV | 107 | one point |  | −533.77348 | 0.223 0.828 2.904 3.063 |
| VASP | supercell | pbesol | 300 eV | 107 | one point | -2 | −529.39239 | 1.257 1.402 3.200 3.321 |
| VASP | supercell | pbesol | 300 eV | 107 | one point |  | −533.77430 | 0.226 0.819 2.889 3.064 |
| VASP | supercell | pbesol | 300 eV | 107 | one point | -2 | −529.39373 | 1.274 1.421 3.205 3.326 |
| VASP | supercell | pbesol | 300 eV | 107 | one point | -1 | −531.19714 | 0.980 2.179 3.135 3.361; 0.310 1.052 2.507 3.152 |
| VASP | supercell | pbesol | 300 eV | 107 | one point | -1 | −531.19571 | 0.985 2.157 3.150 3.365; 0.326 1.058 2.493 3.167 |
| VASP | supercell | pbesol | 300 eV | 107 | one point | -1 | −531.19842 | 0.975 2.165 3.138 3.366; 0.307 1.047 2.496 3.155 |
| VASP | supercell | pbesol | 300 eV | 107 | one point | +1 | −534.54043 | 0.071 0.504 2.691 2.962; −0.044 0.089 0.810 2.759 |
| VASP | supercell | pbesol | 300 eV | 107 | one point | +1 | −534.54001 | 0.118 0.440 2.650 2.973; 0.035 0.133 0.730 2.717 |
| VASP | supercell | pbesol | 300 eV | 107 | one point | +1 | −534.54073 | 0.072 0.501 2.692 2.965; −0.045 0.090 0.808 2.762 |
| VASP | supercell | r2scan+rvv10 | 420 eV | 108 | one point |  | −1055.37116 | −0.252 −0.178 3.110 3.298 |
| VASP | supercell | r2scan+rvv10 | 420 eV | 107 | one point | +2 | −1047.89304 | −0.451 −0.435 0.018 2.541 |
| VASP | supercell | r2scan+rvv10 | 420 eV | 107 | one point |  | −1047.38662 | −0.229 0.475 2.906 3.033 |
| VASP | supercell | r2scan+rvv10 | 420 eV | 107 | one point | -2 | −1043.16046 | 0.975 1.194 3.210 3.377 |
| VASP | supercell | r2scan+rvv10 | 420 eV | 107 | one point | -1 | −1044.88093 | 0.646 1.942 3.117 3.394; −0.114 0.734 2.567 3.148 |
| VASP | supercell | r2scan+rvv10 | 420 eV | 107 | one point | +1 | −1047.88846 | −0.389 −0.044 2.721 2.916; −0.458 −0.369 0.563 2.811 |
| VASP | supercell | pbesol | 300 eV | 108 | one point |  | −540.79534 | 0.171 0.304 3.104 3.243 |
| VASP | supercell | hse06 | 420 eV | 107 | one point | +2 | −637.72628 | −1.042 −1.016 −0.127 2.775 |
| VASP | supercell | hse06 | 420 eV | 108 | one point |  | −646.75013 | −0.973 −0.941 3.509 3.692 |
| VASP | supercell | hse06 | 420 eV | 107 | one point | +1 | −638.09645 | −1.123 −0.752 3.032 3.293; −1.133 −1.098 0.691 3.137 |
| VASP | supercell | hse06 | 420 eV | 107 | one point |  | −637.69027 | −0.961 −0.088 3.258 3.421 |
| VASP | supercell | hse06 | 420 eV | 107 | one point | -1 | −635.04062 | 0.112 1.692 3.499 3.788; −0.824 0.213 2.932 3.544 |
| VASP | supercell | hse06 | 420 eV | 107 | one point | -2 | −633.20893 | 0.437 0.737 3.581 3.779 |
